# Excerpts of the DFT runs: La2Cr5O18

Calculated with VASP (r²SCAN+rVV10).

The nominal charges in La2Cr5O18 are La +3, Cr +6 and O -2.

VASP, the last line of OSZICAR for every state that had DFT:
polymorph S2, state S2, 25 atoms: 1 F= -.30130538E+03 E0= -.30130538E+03  d E =-.164006E-49
    E0 / atoms = -301.30538 / 25 = -12.05222 eV
polymorph S2, state S1, 50 atoms: 1 F= -.60260969E+03 E0= -.60260969E+03  d E =-.118763E-33
    E0 / atoms = -602.60969 / 50 = -12.05219 eV
polymorph S3, state S3, 50 atoms: 1 F= -.60247846E+03 E0= -.60247846E+03  d E =-.166701E-31
    E0 / atoms = -602.47846 / 50 = -12.04957 eV
polymorph S4, state S4, 50 atoms: 1 F= -.60245111E+03 E0= -.60245111E+03  d E =-.513068E-32
    E0 / atoms = -602.45111 / 50 = -12.04902 eV
polymorph S5, state S5, 50 atoms: 1 F= -.60239788E+03 E0= -.60239788E+03  d E =-.288291E-23
    E0 / atoms = -602.39788 / 50 = -12.04796 eV
polymorph S6, state S6, 50 atoms: 1 F= -.60238290E+03 E0= -.60238290E+03  d E =-.100809E-14
    E0 / atoms = -602.38290 / 50 = -12.04766 eV
polymorph S7, state S7, 50 atoms: 1 F= -.60233953E+03 E0= -.60233953E+03  d E =-.838939E-18
    E0 / atoms = -602.33953 / 50 = -12.04679 eV
polymorph S8, state S8, 50 atoms: 1 F= -.60233729E+03 E0= -.60233729E+03  d E =-.367829E-16
    E0 / atoms = -602.33729 / 50 = -12.04675 eV
polymorph S10, state S10, 50 atoms: 1 F= -.60220815E+03 E0= -.60220815E+03  d E =-.578936E-23
    E0 / atoms = -602.20815 / 50 = -12.04416 eV
polymorph S17, state S17, 50 atoms: 1 F= -.60217150E+03 E0= -.60217150E+03  d E =-.238838E-72
    E0 / atoms = -602.17150 / 50 = -12.04343 eV
polymorph S496, state S496, 25 atoms: 1 F= -.30048204E+03 E0= -.30048204E+03  d E =-.659938E-60
    E0 / atoms = -300.48204 / 25 = -12.01928 eV
polymorph S792, state S792, 50 atoms: 1 F= -.60058819E+03 E0= -.60058819E+03  d E =-.170107E-19
    E0 / atoms = -600.58819 / 50 = -12.01176 eV

VASP's OSZICAR for state S2:
       N       E                     dE             d eps       ncg     rms          rms(c)
DAV:   1    -0.350454039154E+03   -0.35045E+03   -0.14282E+02  7356   0.187E+02    0.697E+01
DAV:   2    -0.415003771459E+03   -0.64550E+02   -0.76518E+02  6548   0.693E+02    0.617E+01
DAV:   3    -0.321565322119E+03    0.93438E+02   -0.14224E+02  7700   0.246E+02    0.349E+01
DAV:   4    -0.308754830690E+03    0.12810E+02   -0.26715E+01  8268   0.661E+01    0.232E+01
DAV:   5    -0.302366685614E+03    0.63881E+01   -0.10108E+01  8020   0.409E+01    0.115E+01
DAV:   6    -0.301548094539E+03    0.81859E+00   -0.56356E+00  8288   0.257E+01    0.663E+00
DAV:   7    -0.301228552266E+03    0.31954E+00   -0.31431E+00  8040   0.244E+01    0.183E+00
DAV:   8    -0.301419909548E+03   -0.19136E+00   -0.95678E-01  8160   0.183E+01    0.369E+00
DAV:   9    -0.301419697635E+03    0.21191E-03   -0.31762E-01  8192   0.704E+00    0.326E+00
DAV:  10    -0.301296407143E+03    0.12329E+00   -0.17683E-01  7776   0.817E+00    0.103E+00
DAV:  11    -0.301299323719E+03   -0.29166E-02   -0.19666E-01  8256   0.352E+00    0.435E-01
DAV:  12    -0.301305649679E+03   -0.63260E-02   -0.60591E-02  8152   0.326E+00    0.468E-01
DAV:  13    -0.301307059828E+03   -0.14101E-02   -0.19239E-02  8320   0.143E+00    0.445E-01
DAV:  14    -0.301305435102E+03    0.16247E-02   -0.59815E-03  8288   0.120E+00    0.185E-01
DAV:  15    -0.301305341608E+03    0.93494E-04   -0.26190E-03  8312   0.456E-01    0.677E-02
DAV:  16    -0.301305353778E+03   -0.12170E-04   -0.82212E-04  8016   0.340E-01    0.370E-02
DAV:  17    -0.301305389405E+03   -0.35627E-04   -0.29236E-04  7688   0.235E-01    0.419E-02
DAV:  18    -0.301305406262E+03   -0.16857E-04   -0.13196E-04  6520   0.123E-01    0.412E-02
DAV:  19    -0.301305398381E+03    0.78815E-05   -0.51763E-05  5296   0.116E-01    0.456E-02
DAV:  20    -0.301305381873E+03    0.16507E-04   -0.28850E-05  4842   0.129E-01    0.197E-02
DAV:  21    -0.301305383294E+03   -0.14205E-05   -0.98345E-06  3728   0.738E-02
   1 F= -.30130538E+03 E0= -.30130538E+03  d E =-.164006E-49

VASP's OUTCAR for state S2, positions and forces, with the atoms in the order O O O O O O O O O O O O O O O O O O Cr Cr Cr Cr Cr La La:
 POSITION                                       TOTAL-FORCE (eV/Angst)
 -----------------------------------------------------------------------------------
      4.36364     -1.60941      2.49852         0.014074      0.004221     -0.000933
     10.22275      1.72270      0.55301        -0.020911     -0.001648     -0.001014
      7.39403      1.40142      1.30061        -0.008399      0.028563     -0.007232
      2.45984     -1.88616      0.67960        -0.002696      0.008881      0.004137
      2.45984      1.88616      0.67960        -0.002696     -0.008881      0.004137
     10.22275     -1.72270      0.55301        -0.020911      0.001648     -0.001014
      5.75556     -4.24145      2.32836         0.009335     -0.001068      0.024071
      9.25102      0.00000      2.57079         0.029378     -0.000000     -0.004651
      2.02654     -2.67006      3.14681        -0.004902     -0.009403      0.013719
      4.22263      3.60649      4.55570         0.003430     -0.022665     -0.016289
      2.02654      2.67006      3.14681        -0.004902      0.009403      0.013719
      4.22263     -3.60649      4.55570         0.003430      0.022665     -0.016289
      7.39403     -1.40142      1.30061        -0.008399     -0.028563     -0.007232
      2.16129      0.00000      2.65366        -0.017637      0.000000      0.013069
      4.36364      1.60941      2.49852         0.014074     -0.004221     -0.000933
      5.75556      4.24145      2.32836         0.009335      0.001068      0.024071
     12.38812      0.00000      0.50054         0.007610     -0.000000     -0.031376
      6.77071      0.00000      3.49171        -0.000890      0.000000      0.033029
      2.77036      1.58601      2.23270         0.005512     -0.009147     -0.027341
      5.40844      4.61624      0.79993         0.008467      0.007109      0.011495
      2.77036     -1.58601      2.23270         0.005512      0.009147     -0.027341
      5.40844     -4.61624      0.79993         0.008467     -0.007109      0.011495
      7.74339      0.00000      2.11095        -0.031700     -0.000000      0.000339
      6.28784      2.42741      3.91352         0.002709     -0.010234     -0.005819
      6.28784     -2.42741      3.91352         0.002709      0.010234     -0.005819
 -----------------------------------------------------------------------------------
    total drift:                                0.005988     -0.000041     -0.001845
